# A search for the whole electrode reaction for F2-1: YScAl16Hg2O28

Its self-consistent runs, the preliminary ones and those for corrections included. Energies and band edges depend on the cutoff and k-points, and different programs and functionals share no zero
| Program | Functional | Cutoff (eV) | Cell | Å³/atom | k-points | Energy (eV) | Pressure (GPa) | Largest force (eV/Å) |
| --- | --- | --- | --- | --- | --- | --- | --- | --- |
| VASP | r2scan+rvv10 (spin) | 500 | Al4O6 | 8.514 | 13 | −95.09788 |  | 0.0292 |
| VASP | r2scan+rvv10 | 600 | Al4O6 | 8.441 | 10 | −95.10422 | 0.030 | 0.0027 |
| VASP | r2scan+rvv10 | 600 | Al4O6 | 8.441 | 32 | −95.10554 | 0.064 | 0.0028 |
| VASP | r2scan+rvv10 (spin) | 500 | Hg4O4 | 16.745 | 16 | −221.33204 |  | 0.0650 |
| VASP | r2scan+rvv10 | 600 | Hg4O4 | 16.084 | 10 | −221.40338 | 0.040 | 0.0021 |
| VASP | r2scan+rvv10 | 600 | Hg4O4 | 16.084 | 36 | −221.39152 | 0.082 | 0.0040 |
| VASP | r2scan+rvv10 (spin) | 500 | Sc6Al2O12 | 11.014 | 6 | −239.67618 |  | 0.1189 |
| VASP | r2scan+rvv10 | 600 | Sc6Al2O12 | 10.898 | 6 | −239.73476 | 0.063 | 0.0097 |
| VASP | r2scan+rvv10 | 600 | Sc6Al2O12 | 10.898 | 20 | −239.73561 | 0.031 | 0.0108 |
| VASP | r2scan+rvv10 (spin) | 500 | Y12Al20O48 | 10.815 | 3 | −942.41381 |  | 0.0539 |
| VASP | r2scan+rvv10 | 600 | Y12Al20O48 | 10.757 | 3 | −942.42370 | 0.024 | 0.0019 |
| VASP | r2scan+rvv10 | 600 | Y12Al20O48 | 10.757 | 4 | −942.42467 | 0.025 | 0.0017 |
| VASP | r2scan+rvv10 (spin) | 500 | Li3Al2 | 16.378 | 13 | −26.30710 |  | 0.3037 |
| VASP | r2scan+rvv10 | 600 | Li3Al2 | 16.043 | 16 | −26.46804 | −0.002 | 0.0063 |
| VASP | r2scan+rvv10 | 600 | Li3Al2 | 16.043 | 72 | −26.45002 | 0.024 | 0.0553 |
| VASP | r2scan+rvv10 (spin) | 500 | Li3Hg1 | 17.050 | 12 | −61.99606 |  | 0.0000 |
| VASP | r2scan+rvv10 | 600 | Li3Hg1 | 17.019 | 18 | −61.98620 | 0.031 | 0.0000 |
| VASP | r2scan+rvv10 | 600 | Li3Hg1 | 17.032 | 18 | −61.98630 | 0.006 | 0.0000 |
| VASP | r2scan+rvv10 | 600 | Li3Hg1 | 17.032 | 163 | −61.97767 | −0.163 | 0.0000 |
| VASP | r2scan+rvv10 (spin) | 500 | Li2O1 | 7.961 | 16 | −19.90133 |  | 0.0000 |
| VASP | r2scan+rvv10 | 600 | Li2O1 | 7.968 | 10 | −19.90801 | 0.002 | 0.0000 |
| VASP | r2scan+rvv10 | 600 | Li2O1 | 7.968 | 35 | −19.90823 | 0.003 | 0.0000 |
| VASP | r2scan+rvv10 (spin) | 500 | Li2Sc2O4 | 10.102 | 12 | −84.72837 |  | 0.0170 |
| VASP | r2scan+rvv10 | 600 | Li2Sc2O4 | 10.015 | 9 | −84.75000 | 0.025 | 0.0072 |
| VASP | r2scan+rvv10 | 600 | Li2Sc2O4 | 10.015 | 30 | −84.75091 | 0.022 | 0.0077 |
| VASP | r2scan+rvv10 (spin) | 500 | Li4Y4O8 | 12.416 | 12 | −194.11869 |  | 0.0588 |
| VASP | r2scan+rvv10 | 600 | Li4Y4O8 | 12.300 | 8 | −194.12512 | 0.072 | 0.0042 |
| VASP | r2scan+rvv10 | 600 | Li4Y4O8 | 12.300 | 30 | −194.12583 | 0.059 | 0.0040 |
| VASP | r2scan+rvv10 (spin) | 500 | Li4Al2 | 16.700 | 16 | −30.47173 |  | 0.1454 |
| VASP | r2scan+rvv10 | 600 | Li4Al2 | 16.487 | 24 | −30.58895 | −0.032 | 0.0089 |
| VASP | r2scan+rvv10 | 600 | Li4Al2 | 16.487 | 92 | −30.53374 | −0.068 | 0.0680 |
| VASP | r2scan+rvv10 (spin) | 500 | Li4Sc4O8 | 10.138 | 14 | −169.45492 |  | 0.0089 |
| VASP | r2scan+rvv10 | 600 | Li4Sc4O8 | 10.004 | 10 | −169.50121 | 0.071 | 0.0242 |
| VASP | r2scan+rvv10 | 600 | Li4Sc4O8 | 10.004 | 46 | −169.50175 | 0.061 | 0.0241 |
| VASP | r2scan+rvv10 (spin) | 500 | Li9Al4 | 16.547 | 14 | −64.92241 |  | 0.1693 |
| VASP | r2scan+rvv10 | 600 | Li9Al4 | 16.642 | 19 | −65.20295 | −0.045 | 0.0217 |
| VASP | r2scan+rvv10 | 600 | Li9Al4 | 16.642 | 122 | −65.18869 | −0.120 | 0.0415 |
| VASP | r2scan+rvv10 (spin) | 500 | Li40Al8O32 | 9.127 | 5 | −594.12028 |  | 0.1358 |
| VASP | r2scan+rvv10 | 600 | Li40Al8O32 | 9.089 | 4 | −594.29180 | 0.022 | 0.0240 |
| VASP | r2scan+rvv10 | 600 | Li40Al8O32 | 9.089 | 12 | −594.29353 | 0.022 | 0.0238 |
| VASP | r2scan+rvv10 (spin) | 500 | Y2Al4 | 20.278 | 8 | −70.43975 |  | 0.0000 |
| VASP | r2scan+rvv10 | 600 | Y2Al4 | 20.115 | 8 | −70.44260 | −0.014 | 0.0000 |
| VASP | r2scan+rvv10 (spin) | 500 | Y2Al4 | 20.115 | 16 | −70.36667 |  | 0.0000 |
| VASP | r2scan+rvv10 | 500 | Y2Al4 | 20.115 | 16 | −70.36668 |  | 0.0000 |
| VASP | r2scan+rvv10 | 600 | Y2Al4 | 20.115 | 20 | −70.35997 | −0.257 | 0.0000 |
| VASP | r2scan+rvv10 (spin) | 500 | Hg2Li4 | 17.205 | 18 | −115.52714 |  | 0.0634 |
| VASP | r2scan+rvv10 | 600 | Hg2Li4 | 17.057 | 22 | −115.54976 | −0.008 | 0.0171 |
| VASP | r2scan+rvv10 (spin) | 500 | Hg2Li4 | 17.057 | 50 | −115.52655 |  | 0.0077 |
| VASP | r2scan+rvv10 | 500 | Hg2Li4 | 17.057 | 50 | −115.52655 |  | 0.0080 |
| VASP | r2scan+rvv10 | 600 | Hg2Li4 | 17.057 | 92 | −115.57102 | −0.186 | 0.0318 |
| VASP | r2scan+rvv10 (spin) | 500 | Al1Hg1Li2 | 16.345 | 8 | −64.82681 |  | 0.0000 |
| VASP | r2scan+rvv10 | 600 | Al1Hg1Li2 | 16.144 | 10 | −64.80269 | −0.011 | 0.0000 |
| VASP | r2scan+rvv10 | 600 | Al1Hg1Li2 | 16.144 | 72 | −64.76666 | −0.334 | 0.0000 |
| VASP | r2scan+rvv10 (spin) | 500 | Li1Al1O2 | 7.961 | 28 | −34.36705 |  | 0.0672 |
| VASP | r2scan+rvv10 | 600 | Li1Al1O2 | 7.921 | 16 | −34.37169 | 0.074 | 0.0073 |
| VASP | r2scan+rvv10 | 600 | Li1Al1O2 | 7.921 | 88 | −34.37226 | 0.076 | 0.0078 |
